# Tests for magnetic moments: NaTi3Al3Br4Cl18

The nominal charges in NaTi3Al3Br4Cl18 are Na +1, Ti +4, Al +3, Br -1 and Cl -1.

Our DFT code, spin-polarised r²SCAN, polymorph F3 (state F3-1), seeded moments: parallel (some lines and columns)
Crystal: 58 atoms, lattice volume = 1738.949 Å³
Starting moments: Σ|m| = 58 μB on 58 of 58 sites
SCF iter   1: F=-80881.563653 eV  dr2=1.95e3  M=31.301 μB ∫|m|=31.972 μB
SCF iter   2: F=-82634.479469 eV  dr2=1.09e2  M=0.000 μB ∫|m|=4.068 μB
SCF iter  11: F=-82696.324579 eV  dr2=8.47e-4  M=0.000 μB ∫|m|=0.095 μB
SCF iter  20: F=-82696.324923 eV  dr2=5.15e-10  M=0.000 μB ∫|m|=0.000 μB
SCF converged after 20 iterations
Magnetization: 0.0000 μB (208.0000 up, 208.0000 down)
Absolute magnetization: 0.0001 μB (∫|ρ↑−ρ↓|, with the PAW one-centre terms)
E sigma→0 (E₀):  -82696.324923 eV

Our DFT code, spin-polarised r²SCAN, polymorph F3 (state F3-1), seeded moments: opposed 1 (some lines and columns)
Crystal: 58 atoms, lattice volume = 1738.949 Å³
Starting moments: Σ|m| = 58 μB on 58 of 58 sites
SCF iter   1: F=-80925.082495 eV  dr2=1.91e3  M=5.508 μB ∫|m|=28.476 μB
SCF iter   2: F=-82634.856404 eV  dr2=1.07e2  M=0.000 μB ∫|m|=6.125 μB
SCF iter  11: F=-82696.324542 eV  dr2=4.23e-4  M=0.000 μB ∫|m|=0.116 μB
SCF iter  21: F=-82696.324923 eV  dr2=4.39e-10  M=0.000 μB ∫|m|=0.000 μB
SCF converged after 21 iterations
Magnetization: 0.0000 μB (208.0000 up, 208.0000 down)
Absolute magnetization: 0.0001 μB (∫|ρ↑−ρ↓|, with the PAW one-centre terms)
E sigma→0 (E₀):  -82696.324923 eV

Our DFT code, spin-polarised r²SCAN, polymorph F3 (state F3-1), seeded moments: opposed 2 (some lines and columns)
Crystal: 58 atoms, lattice volume = 1738.949 Å³
Starting moments: Σ|m| = 58 μB on 58 of 58 sites
SCF iter   1: F=-80972.963013 eV  dr2=1.86e3  M=-7.782 μB ∫|m|=29.935 μB
SCF iter   2: F=-82558.882183 eV  dr2=2.29e2  M=0.000 μB ∫|m|=5.189 μB
SCF iter  12: F=-82696.323252 eV  dr2=2.07e-3  M=0.000 μB ∫|m|=0.072 μB
SCF iter  22: F=-82696.324923 eV  dr2=1.24e-9  M=0.000 μB ∫|m|=0.000 μB
SCF converged after 22 iterations
Magnetization: 0.0000 μB (208.0000 up, 208.0000 down)
Absolute magnetization: 0.0001 μB (∫|ρ↑−ρ↓|, with the PAW one-centre terms)
E sigma→0 (E₀):  -82696.324923 eV

Our DFT code, spin-polarised r²SCAN, polymorph F2 (state F2-1), seeded moments: parallel (some lines and columns)
Crystal: 58 atoms, lattice volume = 1734.886 Å³
Starting moments: Σ|m| = 58 μB on 58 of 58 sites
SCF iter   1: F=-80290.913058 eV  dr2=2.56e3  M=28.699 μB ∫|m|=29.679 μB
SCF iter   2: F=-82624.538700 eV  dr2=1.27e2  M=0.000 μB ∫|m|=3.930 μB
SCF iter  11: F=-82696.329793 eV  dr2=6.94e-4  M=0.000 μB ∫|m|=0.071 μB
SCF iter  20: F=-82696.329020 eV  dr2=1.49e-9  M=0.000 μB ∫|m|=0.000 μB
SCF converged after 20 iterations
Magnetization: 0.0000 μB (208.0000 up, 208.0000 down)
Absolute magnetization: 0.0001 μB (∫|ρ↑−ρ↓|, with the PAW one-centre terms)
E sigma→0 (E₀):  -82696.329020 eV

Our DFT code, spin-polarised r²SCAN, polymorph F2 (state F2-1), seeded moments: opposed 1 (some lines and columns)
Crystal: 58 atoms, lattice volume = 1734.886 Å³
Starting moments: Σ|m| = 58 μB on 58 of 58 sites
SCF iter   1: F=-80376.190818 eV  dr2=2.48e3  M=0.503 μB ∫|m|=26.190 μB
SCF iter   2: F=-82630.520698 eV  dr2=1.17e2  M=0.000 μB ∫|m|=6.340 μB
SCF iter  12: F=-82696.328897 eV  dr2=9.13e-5  M=0.000 μB ∫|m|=0.068 μB
SCF iter  22: F=-82696.329020 eV  dr2=1.06e-10  M=0.000 μB ∫|m|=0.000 μB
SCF converged after 22 iterations
Magnetization: 0.0000 μB (208.0000 up, 208.0000 down)
Absolute magnetization: 0.0001 μB (∫|ρ↑−ρ↓|, with the PAW one-centre terms)
E sigma→0 (E₀):  -82696.329020 eV

Our DFT code, spin-polarised r²SCAN, polymorph F2 (state F2-1), seeded moments: opposed 2 (some lines and columns)
Crystal: 58 atoms, lattice volume = 1734.886 Å³
Starting moments: Σ|m| = 58 μB on 58 of 58 sites
SCF iter   1: F=-80398.182948 eV  dr2=2.45e3  M=-0.369 μB ∫|m|=28.630 μB
SCF iter   2: F=-82630.717743 eV  dr2=1.17e2  M=0.000 μB ∫|m|=5.957 μB
SCF iter  11: F=-82696.328476 eV  dr2=3.75e-4  M=0.000 μB ∫|m|=0.145 μB
SCF iter  21: F=-82696.329020 eV  dr2=4.03e-10  M=0.000 μB ∫|m|=0.000 μB
SCF converged after 21 iterations
Magnetization: 0.0000 μB (208.0000 up, 208.0000 down)
Absolute magnetization: 0.0001 μB (∫|ρ↑−ρ↓|, with the PAW one-centre terms)
E sigma→0 (E₀):  -82696.329020 eV

Our DFT code, spin-polarised r²SCAN, polymorph S338, seeded moments: parallel (some lines and columns)
Crystal: 29 atoms, lattice volume = 877.780 Å³
Starting moments: Σ|m| = 29 μB on 29 of 29 sites
SCF iter   1: F=-40251.333672 eV  dr2=1.17e3  M=20.444 μB ∫|m|=20.629 μB
SCF iter   2: F=-41312.318279 eV  dr2=6.21e1  M=0.000 μB ∫|m|=2.135 μB
SCF iter  10: F=-41348.151331 eV  dr2=1.61e-3  M=0.000 μB ∫|m|=0.081 μB
SCF iter  19: F=-41348.151747 eV  dr2=2.58e-9  M=0.000 μB ∫|m|=0.000 μB
SCF converged after 19 iterations
Magnetization: 0.0000 μB (104.0000 up, 104.0000 down)
Absolute magnetization: 0.0000 μB (∫|ρ↑−ρ↓|, with the PAW one-centre terms)
E sigma→0 (E₀):  -41348.151747 eV

Our DFT code, spin-polarised r²SCAN, polymorph S338, seeded moments: opposed 1 (some lines and columns)
Crystal: 29 atoms, lattice volume = 877.780 Å³
Starting moments: Σ|m| = 29 μB on 29 of 29 sites
SCF iter   1: F=-40277.180722 eV  dr2=1.15e3  M=-1.105 μB ∫|m|=15.619 μB
SCF iter   2: F=-41313.358825 eV  dr2=6.03e1  M=0.000 μB ∫|m|=3.218 μB
SCF iter  11: F=-41348.151196 eV  dr2=2.51e-4  M=0.000 μB ∫|m|=0.123 μB
SCF iter  21: F=-41348.151747 eV  dr2=1.73e-10  M=0.000 μB ∫|m|=0.000 μB
SCF converged after 21 iterations
Magnetization: 0.0000 μB (104.0000 up, 104.0000 down)
Absolute magnetization: 0.0000 μB (∫|ρ↑−ρ↓|, with the PAW one-centre terms)
E sigma→0 (E₀):  -41348.151747 eV

Our DFT code, spin-polarised r²SCAN, polymorph S338, seeded moments: opposed 2 (some lines and columns)
Crystal: 29 atoms, lattice volume = 877.780 Å³
Starting moments: Σ|m| = 29 μB on 29 of 29 sites
SCF iter   1: F=-40286.537929 eV  dr2=1.14e3  M=4.796 μB ∫|m|=18.229 μB
SCF iter   2: F=-41313.079296 eV  dr2=6.05e1  M=0.000 μB ∫|m|=2.929 μB
SCF iter  11: F=-41348.151529 eV  dr2=2.98e-4  M=0.000 μB ∫|m|=0.052 μB
SCF iter  20: F=-41348.151747 eV  dr2=5.83e-10  M=0.000 μB ∫|m|=0.000 μB
SCF converged after 20 iterations
Magnetization: 0.0000 μB (104.0000 up, 104.0000 down)
Absolute magnetization: 0.0000 μB (∫|ρ↑−ρ↓|, with the PAW one-centre terms)
E sigma→0 (E₀):  -41348.151747 eV

Our DFT code, spin-polarised r²SCAN, polymorph S348, seeded moments: parallel (some lines and columns)
Crystal: 29 atoms, lattice volume = 845.161 Å³
Starting moments: Σ|m| = 29 μB on 29 of 29 sites
SCF iter   1: F=-40767.365843 eV  dr2=6.35e2  M=14.369 μB ∫|m|=14.704 μB
SCF iter   2: F=-41323.532371 eV  dr2=4.30e1  M=0.000 μB ∫|m|=1.963 μB
SCF iter  11: F=-41348.047051 eV  dr2=5.56e-4  M=0.000 μB ∫|m|=0.054 μB
SCF iter  20: F=-41348.047073 eV  dr2=1.24e-10  M=0.000 μB ∫|m|=0.000 μB
SCF converged after 20 iterations
Magnetization: 0.0000 μB (104.0000 up, 104.0000 down)
Absolute magnetization: 0.0000 μB (∫|ρ↑−ρ↓|, with the PAW one-centre terms)
E sigma→0 (E₀):  -41348.047073 eV

Our DFT code, spin-polarised r²SCAN, polymorph S348, seeded moments: opposed 1 (some lines and columns)
Crystal: 29 atoms, lattice volume = 845.161 Å³
Starting moments: Σ|m| = 29 μB on 29 of 29 sites
SCF iter   1: F=-40776.132344 eV  dr2=6.27e2  M=-2.446 μB ∫|m|=12.960 μB
SCF iter   2: F=-41323.798520 eV  dr2=4.22e1  M=0.000 μB ∫|m|=3.570 μB
SCF iter  12: F=-41348.046840 eV  dr2=1.17e-4  M=0.000 μB ∫|m|=0.072 μB
SCF iter  22: F=-41348.047073 eV  dr2=3.48e-11  M=0.000 μB ∫|m|=0.000 μB
SCF converged after 22 iterations
Magnetization: 0.0000 μB (104.0000 up, 104.0000 down)
Absolute magnetization: 0.0000 μB (∫|ρ↑−ρ↓|, with the PAW one-centre terms)
E sigma→0 (E₀):  -41348.047073 eV

Our DFT code, spin-polarised r²SCAN, polymorph S348, seeded moments: opposed 2 (some lines and columns)
Crystal: 29 atoms, lattice volume = 845.161 Å³
Starting moments: Σ|m| = 29 μB on 29 of 29 sites
SCF iter   1: F=-40795.689645 eV  dr2=6.06e2  M=-0.776 μB ∫|m|=11.409 μB
SCF iter   2: F=-41324.525145 eV  dr2=4.12e1  M=0.000 μB ∫|m|=2.814 μB
SCF iter  11: F=-41348.046510 eV  dr2=3.25e-4  M=0.000 μB ∫|m|=0.131 μB
SCF iter  21: F=-41348.047073 eV  dr2=1.12e-10  M=0.000 μB ∫|m|=0.000 μB
SCF converged after 21 iterations
Magnetization: 0.0000 μB (104.0000 up, 104.0000 down)
Absolute magnetization: 0.0000 μB (∫|ρ↑−ρ↓|, with the PAW one-centre terms)
E sigma→0 (E₀):  -41348.047073 eV

Our DFT code, spin-polarised r²SCAN, polymorph S370, seeded moments: parallel (some lines and columns)
Crystal: 58 atoms, lattice volume = 1730.058 Å³
Starting moments: Σ|m| = 58 μB on 58 of 58 sites
SCF iter   1: F=-81044.204450 eV  dr2=1.78e3  M=33.617 μB ∫|m|=34.195 μB
SCF iter   2: F=-82638.667101 eV  dr2=1.02e2  M=0.000 μB ∫|m|=4.109 μB
SCF iter  10: F=-82696.249733 eV  dr2=2.58e-3  M=0.000 μB ∫|m|=0.156 μB
SCF iter  19: F=-82696.251769 eV  dr2=1.43e-9  M=0.000 μB ∫|m|=0.000 μB
SCF converged after 19 iterations
Magnetization: 0.0000 μB (208.0000 up, 208.0000 down)
Absolute magnetization: 0.0001 μB (∫|ρ↑−ρ↓|, with the PAW one-centre terms)
E sigma→0 (E₀):  -82696.251769 eV

Our DFT code, spin-polarised r²SCAN, polymorph S370, seeded moments: opposed 1 (some lines and columns)
Crystal: 58 atoms, lattice volume = 1730.058 Å³
Starting moments: Σ|m| = 58 μB on 58 of 58 sites
SCF iter   1: F=-81320.518126 eV  dr2=1.50e3  M=8.622 μB ∫|m|=27.680 μB
SCF iter   2: F=-82646.225615 eV  dr2=8.81e1  M=0.000 μB ∫|m|=6.739 μB
SCF iter  11: F=-82696.251149 eV  dr2=5.15e-4  M=0.000 μB ∫|m|=0.168 μB
SCF iter  20: F=-82696.251769 eV  dr2=9.33e-10  M=0.000 μB ∫|m|=0.000 μB
SCF converged after 20 iterations
Magnetization: 0.0000 μB (208.0000 up, 208.0000 down)
Absolute magnetization: 0.0001 μB (∫|ρ↑−ρ↓|, with the PAW one-centre terms)
E sigma→0 (E₀):  -82696.251769 eV

Our DFT code, spin-polarised r²SCAN, polymorph S370, seeded moments: opposed 2 (some lines and columns)
Crystal: 58 atoms, lattice volume = 1730.058 Å³
Starting moments: Σ|m| = 58 μB on 58 of 58 sites
SCF iter   1: F=-81206.920179 eV  dr2=1.62e3  M=1.504 μB ∫|m|=30.168 μB
SCF iter   2: F=-82641.545793 eV  dr2=9.55e1  M=0.000 μB ∫|m|=5.824 μB
SCF iter  11: F=-82696.251384 eV  dr2=3.91e-4  M=0.000 μB ∫|m|=0.118 μB
SCF iter  20: F=-82696.251769 eV  dr2=7.53e-10  M=0.000 μB ∫|m|=0.000 μB
SCF converged after 20 iterations
Magnetization: 0.0000 μB (208.0000 up, 208.0000 down)
Absolute magnetization: 0.0001 μB (∫|ρ↑−ρ↓|, with the PAW one-centre terms)
E sigma→0 (E₀):  -82696.251769 eV

Our DFT code, spin-polarised r²SCAN, polymorph S424 (state S376), seeded moments: parallel (some lines and columns)
Crystal: 29 atoms, lattice volume = 868.734 Å³
Starting moments: Σ|m| = 29 μB on 29 of 29 sites
SCF iter   1: F=-40488.890266 eV  dr2=9.25e2  M=17.997 μB ∫|m|=18.218 μB
SCF iter   2: F=-41279.401438 eV  dr2=1.14e2  M=0.000 μB ∫|m|=2.008 μB
SCF iter  11: F=-41348.142714 eV  dr2=7.87e-3  M=0.000 μB ∫|m|=0.044 μB
SCF iter  20: F=-41348.145542 eV  dr2=5.76e-9  M=0.000 μB ∫|m|=0.000 μB
SCF converged after 20 iterations
Magnetization: 0.0000 μB (104.0000 up, 104.0000 down)
Absolute magnetization: 0.0001 μB (∫|ρ↑−ρ↓|, with the PAW one-centre terms)
E sigma→0 (E₀):  -41348.145542 eV

Our DFT code, spin-polarised r²SCAN, polymorph S424 (state S376), seeded moments: opposed 1 (some lines and columns)
Crystal: 29 atoms, lattice volume = 868.734 Å³
Starting moments: Σ|m| = 29 μB on 29 of 29 sites
SCF iter   1: F=-40628.199625 eV  dr2=7.81e2  M=2.083 μB ∫|m|=15.477 μB
SCF iter   2: F=-41321.066309 eV  dr2=4.69e1  M=0.000 μB ∫|m|=3.391 μB
SCF iter  11: F=-41348.145275 eV  dr2=2.26e-4  M=0.000 μB ∫|m|=0.079 μB
SCF iter  20: F=-41348.145542 eV  dr2=2.68e-10  M=0.000 μB ∫|m|=0.000 μB
SCF converged after 20 iterations
Magnetization: 0.0000 μB (104.0000 up, 104.0000 down)
Absolute magnetization: 0.0000 μB (∫|ρ↑−ρ↓|, with the PAW one-centre terms)
E sigma→0 (E₀):  -41348.145542 eV

Our DFT code, spin-polarised r²SCAN, polymorph S424 (state S376), seeded moments: opposed 2 (some lines and columns)
Crystal: 29 atoms, lattice volume = 868.734 Å³
Starting moments: Σ|m| = 29 μB on 29 of 29 sites
SCF iter   1: F=-40555.699785 eV  dr2=8.56e2  M=-4.169 μB ∫|m|=16.411 μB
SCF iter   2: F=-41319.391565 eV  dr2=5.00e1  M=0.000 μB ∫|m|=2.858 μB
SCF iter  11: F=-41348.145364 eV  dr2=1.60e-4  M=0.000 μB ∫|m|=0.062 μB
SCF iter  20: F=-41348.145542 eV  dr2=1.56e-10  M=0.000 μB ∫|m|=0.000 μB
SCF converged after 20 iterations
Magnetization: 0.0000 μB (104.0000 up, 104.0000 down)
Absolute magnetization: 0.0000 μB (∫|ρ↑−ρ↓|, with the PAW one-centre terms)
E sigma→0 (E₀):  -41348.145542 eV

Our DFT code, spin-polarised r²SCAN, polymorph S434, seeded moments: parallel (some lines and columns)
Crystal: 58 atoms, lattice volume = 1752.381 Å³
Starting moments: Σ|m| = 58 μB on 58 of 58 sites
SCF iter   1: F=-80930.899518 eV  dr2=1.90e3  M=33.419 μB ∫|m|=34.034 μB
SCF iter   2: F=-82636.000258 eV  dr2=1.06e2  M=0.000 μB ∫|m|=3.951 μB
SCF iter  11: F=-82696.306131 eV  dr2=8.77e-4  M=0.000 μB ∫|m|=0.092 μB
SCF iter  20: F=-82696.306468 eV  dr2=5.62e-10  M=0.000 μB ∫|m|=0.000 μB
SCF converged after 20 iterations
Magnetization: 0.0000 μB (208.0000 up, 208.0000 down)
Absolute magnetization: 0.0001 μB (∫|ρ↑−ρ↓|, with the PAW one-centre terms)
E sigma→0 (E₀):  -82696.306468 eV

Our DFT code, spin-polarised r²SCAN, polymorph S434, seeded moments: opposed 1 (some lines and columns)
Crystal: 58 atoms, lattice volume = 1752.381 Å³
Starting moments: Σ|m| = 58 μB on 58 of 58 sites
SCF iter   1: F=-81141.674709 eV  dr2=1.68e3  M=6.859 μB ∫|m|=28.180 μB
SCF iter   2: F=-82641.954341 eV  dr2=9.53e1  M=0.000 μB ∫|m|=6.667 μB
SCF iter  11: F=-82696.305747 eV  dr2=6.33e-4  M=0.000 μB ∫|m|=0.173 μB
SCF iter  20: F=-82696.306468 eV  dr2=7.20e-10  M=0.000 μB ∫|m|=0.000 μB
SCF converged after 20 iterations
Magnetization: 0.0000 μB (208.0000 up, 208.0000 down)
Absolute magnetization: 0.0001 μB (∫|ρ↑−ρ↓|, with the PAW one-centre terms)
E sigma→0 (E₀):  -82696.306468 eV

Our DFT code, spin-polarised r²SCAN, polymorph S434, seeded moments: opposed 2 (some lines and columns)
Crystal: 58 atoms, lattice volume = 1752.381 Å³
Starting moments: Σ|m| = 58 μB on 58 of 58 sites
SCF iter   1: F=-80941.862698 eV  dr2=1.89e3  M=4.477 μB ∫|m|=31.912 μB
SCF iter   2: F=-82637.142966 eV  dr2=1.04e2  M=0.000 μB ∫|m|=5.606 μB
SCF iter  11: F=-82696.305602 eV  dr2=5.28e-4  M=0.000 μB ∫|m|=0.179 μB
SCF iter  21: F=-82696.306468 eV  dr2=2.16e-10  M=0.000 μB ∫|m|=0.000 μB
SCF converged after 21 iterations
Magnetization: 0.0000 μB (208.0000 up, 208.0000 down)
Absolute magnetization: 0.0001 μB (∫|ρ↑−ρ↓|, with the PAW one-centre terms)
E sigma→0 (E₀):  -82696.306468 eV

Our DFT code, spin-polarised r²SCAN, polymorph S532 (state S339), seeded moments: parallel (some lines and columns)
Crystal: 29 atoms, lattice volume = 865.069 Å³
Starting moments: Σ|m| = 29 μB on 29 of 29 sites
SCF iter   1: F=-40281.020447 eV  dr2=1.14e3  M=18.599 μB ∫|m|=18.862 μB
SCF iter   2: F=-41314.084079 eV  dr2=5.96e1  M=0.000 μB ∫|m|=2.061 μB
SCF iter  10: F=-41348.126745 eV  dr2=1.38e-3  M=0.000 μB ∫|m|=0.079 μB
SCF iter  19: F=-41348.127013 eV  dr2=9.98e-10  M=0.000 μB ∫|m|=0.000 μB
SCF converged after 19 iterations
Magnetization: 0.0000 μB (104.0000 up, 104.0000 down)
Absolute magnetization: 0.0001 μB (∫|ρ↑−ρ↓|, with the PAW one-centre terms)
E sigma→0 (E₀):  -41348.127013 eV

Our DFT code, spin-polarised r²SCAN, polymorph S532 (state S339), seeded moments: opposed 1 (some lines and columns)
Crystal: 29 atoms, lattice volume = 865.069 Å³
Starting moments: Σ|m| = 29 μB on 29 of 29 sites
SCF iter   1: F=-40407.200990 eV  dr2=1.01e3  M=-2.348 μB ∫|m|=15.764 μB
SCF iter   2: F=-41316.337791 eV  dr2=5.50e1  M=0.000 μB ∫|m|=3.293 μB
SCF iter  11: F=-41348.126599 eV  dr2=1.82e-4  M=0.000 μB ∫|m|=0.104 μB
SCF iter  21: F=-41348.127013 eV  dr2=6.28e-11  M=0.000 μB ∫|m|=0.000 μB
SCF converged after 21 iterations
Magnetization: 0.0000 μB (104.0000 up, 104.0000 down)
Absolute magnetization: 0.0000 μB (∫|ρ↑−ρ↓|, with the PAW one-centre terms)
E sigma→0 (E₀):  -41348.127013 eV

Our DFT code, spin-polarised r²SCAN, polymorph S532 (state S339), seeded moments: opposed 2 (some lines and columns)
Crystal: 29 atoms, lattice volume = 865.069 Å³
Starting moments: Σ|m| = 29 μB on 29 of 29 sites
SCF iter   1: F=-40316.783745 eV  dr2=1.10e3  M=0.019 μB ∫|m|=16.274 μB
SCF iter   2: F=-41315.327365 eV  dr2=5.72e1  M=0.000 μB ∫|m|=3.109 μB
SCF iter  11: F=-41348.126531 eV  dr2=2.47e-4  M=0.000 μB ∫|m|=0.098 μB
SCF iter  20: F=-41348.127013 eV  dr2=1.19e-10  M=0.000 μB ∫|m|=0.000 μB
SCF converged after 20 iterations
Magnetization: 0.0000 μB (104.0000 up, 104.0000 down)
Absolute magnetization: 0.0000 μB (∫|ρ↑−ρ↓|, with the PAW one-centre terms)
E sigma→0 (E₀):  -41348.127013 eV
